# Optical properties: Y2Si3Se3F30, polymorph S73

The nominal charges in Y2Si3Se3F30 are Y +3, Si +4, Se +4 and F -1.

Optical properties of Y2Si3Se3F30 in polymorph S73
Structure: S73 (P1), 38 atoms
Method: independent electrons in r²SCAN+rVV10, shifted by 1.24 eV to HSE06's gap
Left out: excitons, local fields (not in the ±; a field response has them), transitions that need a phonon, spin–orbit coupling in the spectrum, bands over 30 eV up


VASP, static dielectric tensor before the shift
     E(ev)        X           Y           Z          XY          YZ          ZX
    0.000000    2.108675    2.126953    2.188157   -0.026775   -0.045254   -0.024540

VASP, HSE06's levels at the band edges (eV)
 k-point     7 :       0.0000    0.5000    0.5000
  band No.  band energies     occupation
    130      -3.0727      2.00000
    131      -2.8710      2.00000
    132       4.2858      0.00000
    133       4.4036      0.00000
 k-point     6 :       0.5000    0.0000    0.5000
  band No.  band energies     occupation
    130      -3.0525      2.00000
    131      -2.8998      2.00000
    132       4.1182      0.00000
    133       4.2922      0.00000

Direct transitions in r²SCAN+rVV10, with oscillator strengths f along x, y, z
lowest: 5.769 eV at (0.5, 0.5, 0.333), (F p 75% and Se s 12%) → (Se p 53% and F p 32%), f = 0.2075, 0.0024, 0.0122

First and highest prominent peaks of the mean ε₂ below 17 eV
7.58 eV: 0.98, F p → Se p 46% and F p → F p 28%
8.48 eV: 2.01, F p → Se p 42% and F p → F p 28%
13.14 eV: 1.75, F p → Y d 39% and F p → F p 18%

Colour of daylight after 10 µm (CIELAB)
after the shift: L* 100, a* 0, b* 0
with no shift: L* 100, a* 0, b* 0

Values (± is the change between k-meshes, and at least the last digit)
Gap in r²SCAN+rVV10 (eV): 5.75
Gap in HSE06 (eV): 6.99 ± 0.01
Least direct gap after the shift (eV): 7.01 ± 0.01
Gap in HSE06 with r²SCAN's spin–orbit change (eV): 6.97 ± 0.01
Mean electronic permittivity after the shift: 2.04 ± 0.01
Most that the missing bands could add to it, by the sum rule: 0.42
Mean permittivity with no shift: 2.14
Mean index at 589 nm: 1.438 ± 0.002
Birefringence at 589 nm without local fields: 0.045 ± 0.002
Abbe number: 60 ± 1
Energy at which absorption first reaches 1 per µm (eV): 7.01 ± 0.01
Absorption 0.5 eV above the least direct gap (1/µm): 24.7 ± 1.0
Exciton's radius in the hydrogen model (Å): 0.2 (under the model's least radius, 8; binding: no value)



Wall time and hardware
Rough PBE steps, only to start the orbitals (for the spectrum), in VASP at 600 eV, 38 atoms of S73 (P1), 14 k-points, 170 bands: 115 s on 60 CPU cores (Intel(R) Xeon(R) Processor)
r²SCAN+rVV10, self-consistent (for the spectrum), in VASP at 600 eV, 38 atoms of S73 (P1), 14 k-points, 170 bands: 206 s on 60 CPU cores (Intel(R) Xeon(R) Processor)
r²SCAN+rVV10, dielectric function at the held density (for the spectrum), in VASP at 600 eV, 38 atoms of S73 (P1), 10 k-points, 300 bands: 154 s on 60 CPU cores (Intel(R) Xeon(R) Processor)
r²SCAN+rVV10, dielectric function at the held density (for the spectrum), in VASP at 600 eV, 38 atoms of S73 (P1), 26 k-points, 300 bands: 540 s on 60 CPU cores (Intel(R) Xeon(R) Processor)
r²SCAN+rVV10, dipoles at single k-points at the held density (for the spectrum), in VASP at 600 eV, 38 atoms of S73 (P1), 4 k-points, 180 bands: 118 s on 60 CPU cores (Intel(R) Xeon(R) Processor)
Rough PBE steps, only to start the orbitals (for HSE06's gap), in VASP at 500 eV, 38 atoms of S73 (P1), 8 k-points, 180 bands: 40 s on 60 CPU cores (Intel(R) Xeon(R) Processor)
r²SCAN, self-consistent (for HSE06's gap), in VASP at 500 eV, 38 atoms of S73 (P1), 8 k-points, 180 bands: 52 s on 60 CPU cores (Intel(R) Xeon(R) Processor)
r²SCAN, continued with the band edges' points (for HSE06's gap), in VASP at 500 eV, 38 atoms of S73 (P1), 9 k-points, 168 bands: 60 s on 60 CPU cores (Intel(R) Xeon(R) Processor)
HSE06, self-consistent from converged r²SCAN orbitals (for HSE06's gap), in VASP at 500 eV, 38 atoms of S73 (P1), 9 k-points, 144 bands: 362 s on 60 CPU cores (Intel(R) Xeon(R) Processor)
Rough PBE steps, only to start the orbitals (for the error bar of HSE06's gap), in VASP at 500 eV, 38 atoms of S73 (P1), 4 k-points, 180 bands: 19 s on 60 CPU cores (AMD EPYC)
r²SCAN, self-consistent (for the error bar of HSE06's gap), in VASP at 500 eV, 38 atoms of S73 (P1), 4 k-points, 180 bands: 29 s on 60 CPU cores (AMD EPYC)
r²SCAN, continued with the band edges' points (for the error bar of HSE06's gap), in VASP at 500 eV, 38 atoms of S73 (P1), 6 k-points, 170 bands: 39 s on 60 CPU cores (AMD EPYC)
HSE06, self-consistent from converged r²SCAN orbitals (for the error bar of HSE06's gap), in VASP at 500 eV, 38 atoms of S73 (P1), 6 k-points, 150 bands: 169 s on 60 CPU cores (AMD EPYC)
Rough PBE steps, only to start the orbitals (for the spin–orbit change), in VASP at 500 eV, 38 atoms of S73 (P1), 4 k-points, 180 bands: 28 s on 60 CPU cores (Intel(R) Xeon(R) Processor)
r²SCAN, self-consistent (for the spin–orbit change), in VASP at 500 eV, 38 atoms of S73 (P1), 4 k-points, 180 bands: 42 s on 60 CPU cores (Intel(R) Xeon(R) Processor)
r²SCAN, continued with the band edges' points (for the spin–orbit change), in VASP at 500 eV, 38 atoms of S73 (P1), 6 k-points, 170 bands: 54 s on 60 CPU cores (Intel(R) Xeon(R) Processor)
Rough PBE steps, only to start the orbitals of spinors (for the spin–orbit change), in VASP at 500 eV, 38 atoms of S73 (P1), 4 k-points, 345 bands: 119 s on 60 CPU cores (Intel(R) Xeon(R) Processor)
r²SCAN with spin–orbit coupling, self-consistent (for the spin–orbit change), in VASP at 500 eV, 38 atoms of S73 (P1), 4 k-points, 345 bands: 219 s on 60 CPU cores (Intel(R) Xeon(R) Processor)
r²SCAN with spin–orbit coupling, continued with the band edges' points (for the spin–orbit change), in VASP at 500 eV, 38 atoms of S73 (P1), 6 k-points, 335 bands: 252 s on 60 CPU cores (Intel(R) Xeon(R) Processor)

Further known sources of error: the limited number of empty bands.
